# Tests for magnetic moments: KRb4Mg9Au4H27

The nominal charges in KRb4Mg9Au4H27 are K +1, Rb +1, Mg +2, Au +1 and H -1.

Our DFT code, spin-polarised r²SCAN, polymorph S4, seeded moments: parallel (some lines and columns)
Crystal: 45 atoms, lattice volume = 658.236 Å³
Starting moments: Σ|m| = 45 μB on 45 of 45 sites
SCF iter   1: F=-82761.516102 eV  dr2=2.58e3  M=14.014 μB ∫|m|=14.090 μB
SCF iter   2: F=-85076.332143 eV  dr2=3.05e1  M=0.000 μB ∫|m|=5.283 μB
SCF iter  10: F=-85087.503669 eV  dr2=9.84e-4  M=0.000 μB ∫|m|=0.130 μB
SCF iter  19: F=-85087.505453 eV  dr2=6.56e-11  M=0.000 μB ∫|m|=0.000 μB
SCF converged after 19 iterations
Magnetization: 0.0000 μB (119.0000 up, 119.0000 down)
Absolute magnetization: 0.0000 μB (∫|ρ↑−ρ↓|, with the PAW one-centre terms)
E sigma→0 (E₀):  -85087.505453 eV

Our DFT code, spin-polarised r²SCAN, polymorph S4, seeded moments: opposed 1 (some lines and columns)
Crystal: 45 atoms, lattice volume = 658.236 Å³
Starting moments: Σ|m| = 45 μB on 45 of 45 sites
SCF iter   1: F=-82725.185292 eV  dr2=2.62e3  M=0.767 μB ∫|m|=9.934 μB
SCF iter   2: F=-85075.108597 eV  dr2=3.07e1  M=0.000 μB ∫|m|=5.280 μB
SCF iter  10: F=-85087.503726 eV  dr2=7.82e-4  M=0.000 μB ∫|m|=0.110 μB
SCF iter  19: F=-85087.505453 eV  dr2=7.58e-11  M=0.000 μB ∫|m|=0.000 μB
SCF converged after 19 iterations
Magnetization: 0.0000 μB (119.0000 up, 119.0000 down)
Absolute magnetization: 0.0001 μB (∫|ρ↑−ρ↓|, with the PAW one-centre terms)
E sigma→0 (E₀):  -85087.505453 eV

Our DFT code, spin-polarised r²SCAN, polymorph S4, seeded moments: opposed 2 (some lines and columns)
Crystal: 45 atoms, lattice volume = 658.236 Å³
Starting moments: Σ|m| = 45 μB on 45 of 45 sites
SCF iter   1: F=-82735.495904 eV  dr2=2.61e3  M=1.399 μB ∫|m|=11.535 μB
SCF iter   2: F=-85075.251475 eV  dr2=3.05e1  M=0.000 μB ∫|m|=5.138 μB
SCF iter  11: F=-85087.505292 eV  dr2=7.95e-5  M=0.000 μB ∫|m|=0.047 μB
SCF iter  20: F=-85087.505453 eV  dr2=6.13e-11  M=0.000 μB ∫|m|=0.000 μB
SCF converged after 20 iterations
Magnetization: 0.0000 μB (119.0000 up, 119.0000 down)
Absolute magnetization: 0.0000 μB (∫|ρ↑−ρ↓|, with the PAW one-centre terms)
E sigma→0 (E₀):  -85087.505453 eV

Our DFT code, spin-polarised r²SCAN, polymorph S119, seeded moments: parallel (some lines and columns)
Crystal: 45 atoms, lattice volume = 724.159 Å³
Starting moments: Σ|m| = 45 μB on 45 of 45 sites
SCF iter   1: F=-82423.021935 eV  dr2=2.94e3  M=14.881 μB ∫|m|=14.960 μB
SCF iter   2: F=-85073.827682 eV  dr2=3.49e1  M=0.000 μB ∫|m|=5.460 μB
SCF iter  10: F=-85087.241866 eV  dr2=1.75e-3  M=0.000 μB ∫|m|=0.142 μB
SCF iter  19: F=-85087.243862 eV  dr2=3.59e-10  M=0.000 μB ∫|m|=0.000 μB
SCF converged after 19 iterations
Magnetization: 0.0000 μB (119.0000 up, 119.0000 down)
Absolute magnetization: 0.0001 μB (∫|ρ↑−ρ↓|, with the PAW one-centre terms)
E sigma→0 (E₀):  -85087.243862 eV

Our DFT code, spin-polarised r²SCAN, polymorph S119, seeded moments: opposed 1 (some lines and columns)
Crystal: 45 atoms, lattice volume = 724.159 Å³
Starting moments: Σ|m| = 45 μB on 45 of 45 sites
SCF iter   1: F=-82390.522620 eV  dr2=2.97e3  M=1.296 μB ∫|m|=11.605 μB
SCF iter   2: F=-85072.688954 eV  dr2=3.51e1  M=0.000 μB ∫|m|=5.422 μB
SCF iter  11: F=-85087.243668 eV  dr2=1.33e-4  M=0.000 μB ∫|m|=0.049 μB
SCF iter  20: F=-85087.243862 eV  dr2=1.07e-10  M=0.000 μB ∫|m|=0.000 μB
SCF converged after 20 iterations
Magnetization: 0.0000 μB (119.0000 up, 119.0000 down)
Absolute magnetization: 0.0001 μB (∫|ρ↑−ρ↓|, with the PAW one-centre terms)
E sigma→0 (E₀):  -85087.243862 eV

Our DFT code, spin-polarised r²SCAN, polymorph S119, seeded moments: opposed 2 (some lines and columns)
Crystal: 45 atoms, lattice volume = 724.159 Å³
Starting moments: Σ|m| = 45 μB on 45 of 45 sites
SCF iter   1: F=-82399.739448 eV  dr2=2.96e3  M=-2.676 μB ∫|m|=11.884 μB
SCF iter   2: F=-85072.690184 eV  dr2=3.51e1  M=0.000 μB ∫|m|=5.097 μB
SCF iter  11: F=-85087.243727 eV  dr2=1.31e-4  M=0.000 μB ∫|m|=0.036 μB
SCF iter  20: F=-85087.243862 eV  dr2=1.25e-10  M=0.000 μB ∫|m|=0.000 μB
SCF converged after 20 iterations
Magnetization: 0.0000 μB (119.0000 up, 119.0000 down)
Absolute magnetization: 0.0001 μB (∫|ρ↑−ρ↓|, with the PAW one-centre terms)
E sigma→0 (E₀):  -85087.243862 eV

Our DFT code, spin-polarised r²SCAN, polymorph S12, seeded moments: parallel (some lines and columns)
Crystal: 45 atoms, lattice volume = 663.721 Å³
Starting moments: Σ|m| = 45 μB on 45 of 45 sites
SCF iter   1: F=-83020.802264 eV  dr2=2.30e3  M=13.832 μB ∫|m|=13.922 μB
SCF iter   2: F=-85073.799119 eV  dr2=3.36e1  M=0.000 μB ∫|m|=5.287 μB
SCF iter  10: F=-85087.417103 eV  dr2=9.67e-4  M=0.000 μB ∫|m|=0.124 μB
SCF iter  19: F=-85087.418658 eV  dr2=1.36e-10  M=0.000 μB ∫|m|=0.000 μB
SCF converged after 19 iterations
Magnetization: 0.0000 μB (119.0000 up, 119.0000 down)
Absolute magnetization: 0.0001 μB (∫|ρ↑−ρ↓|, with the PAW one-centre terms)
E sigma→0 (E₀):  -85087.418658 eV

Our DFT code, spin-polarised r²SCAN, polymorph S12, seeded moments: opposed 1 (some lines and columns)
Crystal: 45 atoms, lattice volume = 663.721 Å³
Starting moments: Σ|m| = 45 μB on 45 of 45 sites
SCF iter   1: F=-83003.544340 eV  dr2=2.32e3  M=2.008 μB ∫|m|=10.743 μB
SCF iter   2: F=-85072.396460 eV  dr2=3.40e1  M=0.000 μB ∫|m|=5.347 μB
SCF iter  10: F=-85087.416733 eV  dr2=7.41e-4  M=0.000 μB ∫|m|=0.143 μB
SCF iter  19: F=-85087.418658 eV  dr2=2.31e-10  M=0.000 μB ∫|m|=0.000 μB
SCF converged after 19 iterations
Magnetization: 0.0000 μB (119.0000 up, 119.0000 down)
Absolute magnetization: 0.0001 μB (∫|ρ↑−ρ↓|, with the PAW one-centre terms)
E sigma→0 (E₀):  -85087.418658 eV

Our DFT code, spin-polarised r²SCAN, polymorph S12, seeded moments: opposed 2 (some lines and columns)
Crystal: 45 atoms, lattice volume = 663.721 Å³
Starting moments: Σ|m| = 45 μB on 45 of 45 sites
SCF iter   1: F=-83014.606390 eV  dr2=2.31e3  M=1.273 μB ∫|m|=11.222 μB
SCF iter   2: F=-85072.800076 eV  dr2=3.36e1  M=0.000 μB ∫|m|=5.101 μB
SCF iter  11: F=-85087.418512 eV  dr2=7.86e-5  M=0.000 μB ∫|m|=0.043 μB
SCF iter  20: F=-85087.418658 eV  dr2=8.96e-11  M=0.000 μB ∫|m|=0.000 μB
SCF converged after 20 iterations
Magnetization: 0.0000 μB (119.0000 up, 119.0000 down)
Absolute magnetization: 0.0001 μB (∫|ρ↑−ρ↓|, with the PAW one-centre terms)
E sigma→0 (E₀):  -85087.418658 eV

Our DFT code, spin-polarised r²SCAN, polymorph S142, seeded moments: parallel (some lines and columns)
Crystal: 45 atoms, lattice volume = 718.844 Å³
Starting moments: Σ|m| = 45 μB on 45 of 45 sites
SCF iter   1: F=-82729.491721 eV  dr2=2.61e3  M=15.701 μB ∫|m|=15.777 μB
SCF iter   2: F=-85075.309878 eV  dr2=3.19e1  M=0.000 μB ∫|m|=5.447 μB
SCF iter  10: F=-85087.216879 eV  dr2=1.07e-3  M=0.000 μB ∫|m|=0.127 μB
SCF iter  19: F=-85087.218502 eV  dr2=2.08e-10  M=0.000 μB ∫|m|=0.000 μB
SCF converged after 19 iterations
Magnetization: 0.0000 μB (119.0000 up, 119.0000 down)
Absolute magnetization: 0.0001 μB (∫|ρ↑−ρ↓|, with the PAW one-centre terms)
E sigma→0 (E₀):  -85087.218502 eV

Our DFT code, spin-polarised r²SCAN, polymorph S142, seeded moments: opposed 1 (some lines and columns)
Crystal: 45 atoms, lattice volume = 718.844 Å³
Starting moments: Σ|m| = 45 μB on 45 of 45 sites
SCF iter   1: F=-82671.493539 eV  dr2=2.67e3  M=2.427 μB ∫|m|=11.416 μB
SCF iter   2: F=-85074.075814 eV  dr2=3.22e1  M=0.000 μB ∫|m|=5.419 μB
SCF iter  11: F=-85087.218354 eV  dr2=1.19e-4  M=0.000 μB ∫|m|=0.041 μB
SCF iter  20: F=-85087.218502 eV  dr2=6.46e-11  M=0.000 μB ∫|m|=0.000 μB
SCF converged after 20 iterations
Magnetization: 0.0000 μB (119.0000 up, 119.0000 down)
Absolute magnetization: 0.0000 μB (∫|ρ↑−ρ↓|, with the PAW one-centre terms)
E sigma→0 (E₀):  -85087.218502 eV

Our DFT code, spin-polarised r²SCAN, polymorph S142, seeded moments: opposed 2 (some lines and columns)
Crystal: 45 atoms, lattice volume = 718.844 Å³
Starting moments: Σ|m| = 45 μB on 45 of 45 sites
SCF iter   1: F=-82692.776256 eV  dr2=2.65e3  M=-2.145 μB ∫|m|=12.188 μB
SCF iter   2: F=-85074.139645 eV  dr2=3.21e1  M=0.000 μB ∫|m|=5.234 μB
SCF iter  11: F=-85087.218310 eV  dr2=1.16e-4  M=0.000 μB ∫|m|=0.049 μB
SCF iter  20: F=-85087.218502 eV  dr2=7.89e-11  M=0.000 μB ∫|m|=0.000 μB
SCF converged after 20 iterations
Magnetization: 0.0000 μB (119.0000 up, 119.0000 down)
Absolute magnetization: 0.0000 μB (∫|ρ↑−ρ↓|, with the PAW one-centre terms)
E sigma→0 (E₀):  -85087.218502 eV

Our DFT code, spin-polarised r²SCAN, polymorph S15, seeded moments: parallel (some lines and columns)
Crystal: 45 atoms, lattice volume = 675.588 Å³
Starting moments: Σ|m| = 45 μB on 45 of 45 sites
SCF iter   1: F=-83334.547936 eV  dr2=1.96e3  M=15.878 μB ∫|m|=15.925 μB
SCF iter   2: F=-85078.450367 eV  dr2=2.64e1  M=0.000 μB ∫|m|=5.197 μB
SCF iter  10: F=-85087.403285 eV  dr2=4.87e-4  M=0.000 μB ∫|m|=0.090 μB
SCF iter  19: F=-85087.404195 eV  dr2=3.56e-10  M=0.000 μB ∫|m|=0.000 μB
SCF converged after 19 iterations
Magnetization: 0.0000 μB (119.0000 up, 119.0000 down)
Absolute magnetization: 0.0000 μB (∫|ρ↑−ρ↓|, with the PAW one-centre terms)
E sigma→0 (E₀):  -85087.404195 eV

Our DFT code, spin-polarised r²SCAN, polymorph S15, seeded moments: opposed 1 (some lines and columns)
Crystal: 45 atoms, lattice volume = 675.588 Å³
Starting moments: Σ|m| = 45 μB on 45 of 45 sites
SCF iter   1: F=-83353.932535 eV  dr2=1.94e3  M=1.751 μB ∫|m|=11.400 μB
SCF iter   2: F=-85077.331352 eV  dr2=2.64e1  M=0.000 μB ∫|m|=5.221 μB
SCF iter  11: F=-85087.404076 eV  dr2=9.76e-5  M=0.000 μB ∫|m|=0.036 μB
SCF iter  20: F=-85087.404195 eV  dr2=8.73e-11  M=0.000 μB ∫|m|=0.000 μB
SCF converged after 20 iterations
Magnetization: 0.0000 μB (119.0000 up, 119.0000 down)
Absolute magnetization: 0.0000 μB (∫|ρ↑−ρ↓|, with the PAW one-centre terms)
E sigma→0 (E₀):  -85087.404195 eV

Our DFT code, spin-polarised r²SCAN, polymorph S15, seeded moments: opposed 2 (some lines and columns)
Crystal: 45 atoms, lattice volume = 675.588 Å³
Starting moments: Σ|m| = 45 μB on 45 of 45 sites
SCF iter   1: F=-83346.107502 eV  dr2=1.95e3  M=1.290 μB ∫|m|=11.837 μB
SCF iter   2: F=-85077.492347 eV  dr2=2.63e1  M=0.000 μB ∫|m|=5.125 μB
SCF iter  11: F=-85087.404079 eV  dr2=9.96e-5  M=0.000 μB ∫|m|=0.034 μB
SCF iter  20: F=-85087.404195 eV  dr2=8.99e-11  M=0.000 μB ∫|m|=0.000 μB
SCF converged after 20 iterations
Magnetization: 0.0000 μB (119.0000 up, 119.0000 down)
Absolute magnetization: 0.0000 μB (∫|ρ↑−ρ↓|, with the PAW one-centre terms)
E sigma→0 (E₀):  -85087.404195 eV

Our DFT code, spin-polarised r²SCAN, polymorph S16, seeded moments: parallel (some lines and columns)
Crystal: 45 atoms, lattice volume = 654.511 Å³
Starting moments: Σ|m| = 45 μB on 45 of 45 sites
SCF iter   1: F=-83174.018536 eV  dr2=2.14e3  M=15.348 μB ∫|m|=15.382 μB
SCF iter   2: F=-85073.399072 eV  dr2=3.09e1  M=0.697 μB ∫|m|=5.085 μB
SCF iter  11: F=-85087.367657 eV  dr2=9.98e-4  M=0.000 μB ∫|m|=0.111 μB
SCF iter  20: F=-85087.369082 eV  dr2=2.37e-10  M=0.000 μB ∫|m|=0.000 μB
SCF converged after 20 iterations
Magnetization: 0.0000 μB (119.0000 up, 119.0000 down)
Absolute magnetization: 0.0001 μB (∫|ρ↑−ρ↓|, with the PAW one-centre terms)
E sigma→0 (E₀):  -85087.369082 eV

Our DFT code, spin-polarised r²SCAN, polymorph S16, seeded moments: opposed 1 (some lines and columns)
Crystal: 45 atoms, lattice volume = 654.511 Å³
Starting moments: Σ|m| = 45 μB on 45 of 45 sites
SCF iter   1: F=-83168.718583 eV  dr2=2.14e3  M=1.892 μB ∫|m|=11.029 μB
SCF iter   2: F=-85075.135949 eV  dr2=2.87e1  M=0.000 μB ∫|m|=5.274 μB
SCF iter  10: F=-85087.367260 eV  dr2=5.46e-4  M=0.000 μB ∫|m|=0.128 μB
SCF iter  19: F=-85087.369082 eV  dr2=2.00e-10  M=0.000 μB ∫|m|=0.000 μB
SCF converged after 19 iterations
Magnetization: 0.0000 μB (119.0000 up, 119.0000 down)
Absolute magnetization: 0.0001 μB (∫|ρ↑−ρ↓|, with the PAW one-centre terms)
E sigma→0 (E₀):  -85087.369082 eV

Our DFT code, spin-polarised r²SCAN, polymorph S16, seeded moments: opposed 2 (some lines and columns)
Crystal: 45 atoms, lattice volume = 654.511 Å³
Starting moments: Σ|m| = 45 μB on 45 of 45 sites
SCF iter   1: F=-83191.162606 eV  dr2=2.12e3  M=-1.262 μB ∫|m|=11.582 μB
SCF iter   2: F=-85074.815602 eV  dr2=2.90e1  M=0.000 μB ∫|m|=5.385 μB
SCF iter  10: F=-85087.367023 eV  dr2=5.66e-4  M=0.000 μB ∫|m|=0.151 μB
SCF iter  19: F=-85087.369082 eV  dr2=1.93e-10  M=0.000 μB ∫|m|=0.000 μB
SCF converged after 19 iterations
Magnetization: 0.0000 μB (119.0000 up, 119.0000 down)
Absolute magnetization: 0.0001 μB (∫|ρ↑−ρ↓|, with the PAW one-centre terms)
E sigma→0 (E₀):  -85087.369082 eV

Our DFT code, spin-polarised r²SCAN, polymorph S395 (state S360), seeded moments: parallel (some lines and columns)
Crystal: 45 atoms, lattice volume = 647.884 Å³
Starting moments: Σ|m| = 45 μB on 45 of 45 sites
SCF iter   1: F=-83899.594815 eV  dr2=1.36e3  M=13.155 μB ∫|m|=13.398 μB
SCF iter   2: F=-85070.499572 eV  dr2=3.39e1  M=0.000 μB ∫|m|=5.459 μB
SCF iter  10: F=-85086.895156 eV  dr2=3.42e-4  M=0.000 μB ∫|m|=0.117 μB
SCF iter  19: F=-85086.896107 eV  dr2=9.26e-11  M=0.000 μB ∫|m|=0.000 μB
SCF converged after 19 iterations
Magnetization: 0.0000 μB (119.0000 up, 119.0000 down)
Absolute magnetization: 0.0000 μB (∫|ρ↑−ρ↓|, with the PAW one-centre terms)
E sigma→0 (E₀):  -85086.896107 eV

Our DFT code, spin-polarised r²SCAN, polymorph S395 (state S360), seeded moments: opposed 1 (some lines and columns)
Crystal: 45 atoms, lattice volume = 647.884 Å³
Starting moments: Σ|m| = 45 μB on 45 of 45 sites
SCF iter   1: F=-83916.758785 eV  dr2=1.34e3  M=1.815 μB ∫|m|=11.261 μB
SCF iter   2: F=-85069.026021 eV  dr2=3.45e1  M=0.000 μB ∫|m|=5.432 μB
SCF iter  10: F=-85086.894992 eV  dr2=3.30e-4  M=0.000 μB ∫|m|=0.120 μB
SCF iter  19: F=-85086.896107 eV  dr2=1.10e-10  M=0.000 μB ∫|m|=0.000 μB
SCF converged after 19 iterations
Magnetization: 0.0000 μB (119.0000 up, 119.0000 down)
Absolute magnetization: 0.0000 μB (∫|ρ↑−ρ↓|, with the PAW one-centre terms)
E sigma→0 (E₀):  -85086.896107 eV

Our DFT code, spin-polarised r²SCAN, polymorph S395 (state S360), seeded moments: opposed 2 (some lines and columns)
Crystal: 45 atoms, lattice volume = 647.884 Å³
Starting moments: Σ|m| = 45 μB on 45 of 45 sites
SCF iter   1: F=-83909.676245 eV  dr2=1.35e3  M=0.161 μB ∫|m|=11.098 μB
SCF iter   2: F=-85069.305463 eV  dr2=3.41e1  M=0.000 μB ∫|m|=5.137 μB
SCF iter  10: F=-85086.895257 eV  dr2=3.16e-4  M=0.000 μB ∫|m|=0.094 μB
SCF iter  19: F=-85086.896107 eV  dr2=8.06e-11  M=0.000 μB ∫|m|=0.000 μB
SCF converged after 19 iterations
Magnetization: 0.0000 μB (119.0000 up, 119.0000 down)
Absolute magnetization: 0.0000 μB (∫|ρ↑−ρ↓|, with the PAW one-centre terms)
E sigma→0 (E₀):  -85086.896107 eV

Our DFT code, spin-polarised r²SCAN, polymorph S5 (state S2), seeded moments: parallel (some lines and columns)
Crystal: 45 atoms, lattice volume = 667.035 Å³
Starting moments: Σ|m| = 45 μB on 45 of 45 sites
SCF iter   1: F=-83354.304773 eV  dr2=1.94e3  M=16.014 μB ∫|m|=16.052 μB
SCF iter   2: F=-85076.909760 eV  dr2=2.70e1  M=0.482 μB ∫|m|=5.066 μB
SCF iter  11: F=-85087.470141 eV  dr2=2.31e-3  M=0.000 μB ∫|m|=0.183 μB
SCF iter  20: F=-85087.472973 eV  dr2=7.98e-10  M=0.000 μB ∫|m|=0.000 μB
SCF converged after 20 iterations
Magnetization: 0.0000 μB (119.0000 up, 119.0000 down)
Absolute magnetization: 0.0001 μB (∫|ρ↑−ρ↓|, with the PAW one-centre terms)
E sigma→0 (E₀):  -85087.472973 eV

Our DFT code, spin-polarised r²SCAN, polymorph S5 (state S2), seeded moments: opposed 1 (some lines and columns)
Crystal: 45 atoms, lattice volume = 667.035 Å³
Starting moments: Σ|m| = 45 μB on 45 of 45 sites
SCF iter   1: F=-83380.901099 eV  dr2=1.91e3  M=1.635 μB ∫|m|=11.940 μB
SCF iter   2: F=-85077.327894 eV  dr2=2.59e1  M=0.000 μB ∫|m|=5.188 μB
SCF iter  10: F=-85087.472005 eV  dr2=5.42e-4  M=0.000 μB ∫|m|=0.106 μB
SCF iter  19: F=-85087.472973 eV  dr2=2.17e-10  M=0.000 μB ∫|m|=0.000 μB
SCF converged after 19 iterations
Magnetization: 0.0000 μB (119.0000 up, 119.0000 down)
Absolute magnetization: 0.0001 μB (∫|ρ↑−ρ↓|, with the PAW one-centre terms)
E sigma→0 (E₀):  -85087.472973 eV

Our DFT code, spin-polarised r²SCAN, polymorph S5 (state S2), seeded moments: opposed 2 (some lines and columns)
Crystal: 45 atoms, lattice volume = 667.035 Å³
Starting moments: Σ|m| = 45 μB on 45 of 45 sites
SCF iter   1: F=-83387.508185 eV  dr2=1.90e3  M=0.750 μB ∫|m|=11.279 μB
SCF iter   2: F=-85077.350460 eV  dr2=2.60e1  M=0.000 μB ∫|m|=5.167 μB
SCF iter  11: F=-85087.472866 eV  dr2=7.72e-5  M=0.000 μB ∫|m|=0.033 μB
SCF iter  20: F=-85087.472973 eV  dr2=4.58e-11  M=0.000 μB ∫|m|=0.000 μB
SCF converged after 20 iterations
Magnetization: 0.0000 μB (119.0000 up, 119.0000 down)
Absolute magnetization: 0.0000 μB (∫|ρ↑−ρ↓|, with the PAW one-centre terms)
E sigma→0 (E₀):  -85087.472973 eV

Our DFT code, spin-polarised r²SCAN, polymorph S8, seeded moments: parallel (some lines and columns)
Crystal: 45 atoms, lattice volume = 666.131 Å³
Starting moments: Σ|m| = 45 μB on 45 of 45 sites
SCF iter   1: F=-82706.180708 eV  dr2=2.64e3  M=14.352 μB ∫|m|=14.408 μB
SCF iter   2: F=-85075.930651 eV  dr2=3.10e1  M=0.000 μB ∫|m|=5.323 μB
SCF iter  10: F=-85087.493344 eV  dr2=1.14e-3  M=0.000 μB ∫|m|=0.137 μB
SCF iter  19: F=-85087.495279 eV  dr2=1.09e-10  M=0.000 μB ∫|m|=0.000 μB
SCF converged after 19 iterations
Magnetization: 0.0000 μB (119.0000 up, 119.0000 down)
Absolute magnetization: 0.0000 μB (∫|ρ↑−ρ↓|, with the PAW one-centre terms)
E sigma→0 (E₀):  -85087.495279 eV

Our DFT code, spin-polarised r²SCAN, polymorph S8, seeded moments: opposed 1 (some lines and columns)
Crystal: 45 atoms, lattice volume = 666.131 Å³
Starting moments: Σ|m| = 45 μB on 45 of 45 sites
SCF iter   1: F=-82667.385897 eV  dr2=2.68e3  M=0.863 μB ∫|m|=9.952 μB
SCF iter   2: F=-85074.848178 eV  dr2=3.11e1  M=0.000 μB ∫|m|=5.312 μB
SCF iter  10: F=-85087.493462 eV  dr2=7.76e-4  M=0.000 μB ∫|m|=0.117 μB
SCF iter  19: F=-85087.495279 eV  dr2=1.12e-10  M=0.000 μB ∫|m|=0.000 μB
SCF converged after 19 iterations
Magnetization: 0.0000 μB (119.0000 up, 119.0000 down)
Absolute magnetization: 0.0001 μB (∫|ρ↑−ρ↓|, with the PAW one-centre terms)
E sigma→0 (E₀):  -85087.495279 eV

Our DFT code, spin-polarised r²SCAN, polymorph S8, seeded moments: opposed 2 (some lines and columns)
Crystal: 45 atoms, lattice volume = 666.131 Å³
Starting moments: Σ|m| = 45 μB on 45 of 45 sites
SCF iter   1: F=-82665.804656 eV  dr2=2.68e3  M=-0.559 μB ∫|m|=10.884 μB
SCF iter   2: F=-85074.970892 eV  dr2=3.10e1  M=0.000 μB ∫|m|=5.174 μB
SCF iter  10: F=-85087.493478 eV  dr2=7.00e-4  M=0.000 μB ∫|m|=0.122 μB
SCF iter  19: F=-85087.495279 eV  dr2=2.15e-10  M=0.000 μB ∫|m|=0.000 μB
SCF converged after 19 iterations
Magnetization: 0.0000 μB (119.0000 up, 119.0000 down)
Absolute magnetization: 0.0001 μB (∫|ρ↑−ρ↓|, with the PAW one-centre terms)
E sigma→0 (E₀):  -85087.495279 eV

Our DFT code, spin-polarised r²SCAN, polymorph S9, seeded moments: parallel (some lines and columns)
Crystal: 45 atoms, lattice volume = 658.108 Å³
Starting moments: Σ|m| = 45 μB on 45 of 45 sites
SCF iter   1: F=-83063.069038 eV  dr2=2.26e3  M=14.796 μB ∫|m|=14.836 μB
SCF iter   2: F=-85073.675100 eV  dr2=3.05e1  M=0.998 μB ∫|m|=4.942 μB
SCF iter  10: F=-85087.429153 eV  dr2=4.31e-4  M=0.000 μB ∫|m|=0.093 μB
SCF iter  19: F=-85087.430295 eV  dr2=6.67e-11  M=0.000 μB ∫|m|=0.000 μB
SCF converged after 19 iterations
Magnetization: 0.0000 μB (119.0000 up, 119.0000 down)
Absolute magnetization: 0.0000 μB (∫|ρ↑−ρ↓|, with the PAW one-centre terms)
E sigma→0 (E₀):  -85087.430295 eV

Our DFT code, spin-polarised r²SCAN, polymorph S9, seeded moments: opposed 1 (some lines and columns)
Crystal: 45 atoms, lattice volume = 658.108 Å³
Starting moments: Σ|m| = 45 μB on 45 of 45 sites
SCF iter   1: F=-83037.102077 eV  dr2=2.28e3  M=1.765 μB ∫|m|=10.699 μB
SCF iter   2: F=-85075.911763 eV  dr2=2.78e1  M=0.000 μB ∫|m|=5.264 μB
SCF iter  10: F=-85087.428909 eV  dr2=5.40e-4  M=0.000 μB ∫|m|=0.098 μB
SCF iter  19: F=-85087.430295 eV  dr2=1.47e-10  M=0.000 μB ∫|m|=0.000 μB
SCF converged after 19 iterations
Magnetization: 0.0000 μB (119.0000 up, 119.0000 down)
Absolute magnetization: 0.0001 μB (∫|ρ↑−ρ↓|, with the PAW one-centre terms)
E sigma→0 (E₀):  -85087.430295 eV

Our DFT code, spin-polarised r²SCAN, polymorph S9, seeded moments: opposed 2 (some lines and columns)
Crystal: 45 atoms, lattice volume = 658.108 Å³
Starting moments: Σ|m| = 45 μB on 45 of 45 sites
SCF iter   1: F=-83053.872687 eV  dr2=2.27e3  M=0.131 μB ∫|m|=11.385 μB
SCF iter   2: F=-85075.940737 eV  dr2=2.78e1  M=0.000 μB ∫|m|=5.040 μB
SCF iter  11: F=-85087.430210 eV  dr2=6.96e-5  M=0.000 μB ∫|m|=0.029 μB
SCF iter  20: F=-85087.430295 eV  dr2=2.10e-11  M=0.000 μB ∫|m|=0.000 μB
SCF converged after 20 iterations
Magnetization: 0.0000 μB (119.0000 up, 119.0000 down)
Absolute magnetization: 0.0000 μB (∫|ρ↑−ρ↓|, with the PAW one-centre terms)
E sigma→0 (E₀):  -85087.430295 eV
